# A search for the first reaction for S2: Zr5Po4F12

Its self-consistent runs, the preliminary ones and those for corrections included. Energies and band edges depend on the program, functional, cutoff and k-points. VASP's pressures are less well converged than its energies
| Program | Functional | Cutoff (eV) | Cell | Å³/atom | k-points | Energy (eV) | Pressure (GPa) | Largest force (eV/Å) |
| --- | --- | --- | --- | --- | --- | --- | --- | --- |
| VASP | r2scan+rvv10 (spin) | 500 | Zr4F16 | 12.027 | 11 | −224.07133 |  | 0.0439 |
| VASP | r2scan+rvv10 | 600 | Zr4F16 | 11.858 | 6 | −224.08646 | −0.092 | 0.0165 |
| VASP | r2scan+rvv10 | 600 | Zr4F16 | 11.858 | 32 | −224.08628 | −0.094 | 0.0166 |
| VASP | r2scan+rvv10 (spin) | 500 | Zr1Po2 | 33.777 | 12 | −144.16576 |  | 0.0317 |
| VASP | r2scan+rvv10 | 600 | Zr1Po2 | 33.098 | 13 | −144.24980 | −0.021 | 0.0007 |
| VASP | r2scan+rvv10 (spin) | 500 | Zr1Po2 | 33.098 | 38 | −144.20401 |  | 0.0069 |
| VASP | r2scan+rvv10 | 500 | Zr1Po2 | 33.098 | 38 | −144.20401 |  | 0.0062 |
| VASP | r2scan+rvv10 | 600 | Zr1Po2 | 33.098 | 147 | −144.23696 | 0.163 | 0.0034 |
| VASP | r2scan+rvv10 (spin) | 500 | Si10O16 | 19.037 | 7 | −242.55733 |  | 0.3786 |
| VASP | r2scan+rvv10 | 600 | Si10O16 | 17.386 | 6 | −242.94493 | 0.228 | 0.4388 |
| VASP | r2scan+rvv10 | 600 | Si10O16 | 17.074 | 7 | −242.96492 | −0.049 | 0.0396 |
| VASP | r2scan+rvv10 | 600 | Si10O16 | 17.074 | 26 | −242.96473 | −0.010 | 0.0390 |
| VASP | r2scan+rvv10 (spin) | 500 | Si12O26 | 24.976 | 4 | −353.94019 |  | 2.5350 |
| VASP | r2scan+rvv10 (spin) | 600 | Si12O26 | 21.010 | 4 | −354.52069 | 0.048 | 0.0305 |
| VASP | r2scan+rvv10 (spin) | 600 | Si12O26 | 21.029 | 4 | −354.51997 | 0.003 | 0.0072 |
| VASP | r2scan+rvv10 | 500 | Si12O26 | 21.029 | 4 | −350.92991 |  | 1.7687 |
| VASP | r2scan+rvv10 (spin) | 500 | Si12O26 | 21.029 | 4 | −354.54735 |  | 0.0120 |
| VASP | r2scan+rvv10 (spin) | 500 | Si12O26 | 21.029 | 4 | −354.54258 |  | 0.0212 |
| VASP | r2scan+rvv10 (spin) | 500 | Si12O26 | 21.029 | 4 | −354.54337 |  | 0.0125 |
| VASP | r2scan+rvv10 (spin) | 500 | Si12O26 | 21.029 | 4 | −354.54466 |  | 0.0147 |
| VASP | r2scan+rvv10 (spin) | 600 | Si12O26 | 21.029 | 13 | −354.51940 | −0.011 | 0.0072 |
| VASP | r2scan+rvv10 (spin) | 500 | Si12O26 | 24.976 | 7 | −353.94160 |  | 2.5230 |
| VASP | r2scan+rvv10 (spin) | 500 | Si12O26 | 24.976 | 7 | −353.94156 |  | 2.5224 |
| VASP | r2scan+rvv10 (spin) | 500 | Si12O26 | 24.976 | 7 | −353.94225 |  | 2.5099 |
| VASP | r2scan+rvv10 (spin) | 500 | Si12O26 | 24.976 | 7 | −353.94170 |  | 2.5090 |
| VASP | r2scan+rvv10 (spin) | 600 | Si12O26 | 21.061 | 4 | −354.51623 | −0.013 | 0.0361 |
| VASP | r2scan+rvv10 (spin) | 600 | Si12O26 | 21.008 | 4 | −354.51534 | 0.009 | 0.0181 |
| VASP | r2scan+rvv10 (spin) | 500 | Si3O6 | 12.652 | 13 | −88.07432 |  | 0.0494 |
| VASP | r2scan+rvv10 | 600 | Si3O6 | 12.206 | 7 | −88.09408 | −0.076 | 0.0245 |
| VASP | r2scan+rvv10 | 600 | Si3O6 | 12.206 | 27 | −88.09413 | −0.070 | 0.0245 |
| VASP | r2scan+rvv10 (spin) | 500 | Si3O6 | 12.651 | 13 | −88.07486 |  | 0.0478 |
| VASP | r2scan+rvv10 | 600 | Si3O6 | 12.202 | 7 | −88.09402 | −0.085 | 0.0252 |
| VASP | r2scan+rvv10 | 600 | Si3O6 | 12.202 | 27 | −88.09409 | −0.089 | 0.0248 |
| VASP | r2scan+rvv10 (spin) | 500 | Si6O12 | 12.727 | 9 | −176.09849 |  | 0.1143 |
| VASP | r2scan+rvv10 | 600 | Si6O12 | 12.111 | 9 | −176.16789 | 0.106 | 0.0066 |
| VASP | r2scan+rvv10 | 600 | Si6O12 | 12.111 | 35 | −176.16784 | 0.053 | 0.0078 |
| VASP | r2scan+rvv10 (spin) | 500 | Zr2Po10 | 38.340 | 6 | −640.82433 |  | 0.6546 |
| VASP | r2scan+rvv10 | 600 | Zr2Po10 | 37.220 | 9 | −641.42479 | 0.020 | 0.0151 |
| VASP | r2scan+rvv10 | 600 | Zr2Po10 | 37.220 | 34 | −641.60981 | −0.069 | 0.0861 |
| VASP | r2scan+rvv10 (spin) | 500 | Zr2Si2O8 | 10.947 | 9 | −153.93230 |  | 0.0316 |
| VASP | r2scan+rvv10 | 600 | Zr2Si2O8 | 10.887 | 6 | −153.95783 | 0.024 | 0.0028 |
| VASP | r2scan+rvv10 | 600 | Zr2Si2O8 | 10.887 | 27 | −153.95833 | 0.023 | 0.0019 |
| VASP | r2scan+rvv10 (spin) | 500 | Po8Zr2 | 37.850 | 6 | −523.46069 |  | 0.2421 |
| VASP | r2scan+rvv10 | 600 | Po8Zr2 | 34.596 | 6 | −523.79710 | −0.002 | 0.0219 |
| VASP | r2scan+rvv10 | 600 | Po8Zr2 | 34.596 | 24 | −523.87002 | −0.030 | 0.0475 |
| VASP | r2scan+rvv10 (spin) | 500 | Po2O2Zr2 | 21.514 | 10 | −191.26541 |  | 0.9870 |
| VASP | r2scan+rvv10 | 600 | Po2O2Zr2 | 21.148 | 10 | −191.37459 | 0.187 | 0.0349 |
| VASP | r2scan+rvv10 | 600 | Po2O2Zr2 | 21.148 | 26 | −191.39379 | 0.140 | 0.0464 |
| VASP | r2scan+rvv10 (spin) | 500 | Zr2Po6 | 34.683 | 8 | −405.79251 |  | 0.8354 |
| VASP | r2scan+rvv10 | 600 | Zr2Po6 | 32.297 | 14 | −406.23705 | 0.005 | 0.0249 |
| VASP | r2scan+rvv10 | 600 | Zr2Po6 | 32.297 | 56 | −406.16146 | 0.019 | 0.1702 |
| VASP | r2scan+rvv10 | 600 | Zr2Po6 | 32.398 | 56 | −406.17426 | −0.063 | 0.0186 |
| VASP | r2scan+rvv10 (spin) | 500 | Si2Po2Zr2 | 23.995 | 9 | −187.90518 |  | 0.8908 |
| VASP | r2scan+rvv10 | 600 | Si2Po2Zr2 | 23.777 | 12 | −188.02477 | 0.128 | 0.0096 |
| VASP | r2scan+rvv10 | 600 | Si2Po2Zr2 | 23.777 | 24 | −188.03294 | 0.104 | 0.0431 |
| VASP | r2scan+rvv10 (spin) | 500 | Si2Po2Zr2 | 23.777 | 30 | −187.99031 |  | 0.0639 |
| VASP | r2scan+rvv10 | 500 | Si2Po2Zr2 | 23.777 | 30 | −187.99031 |  | 0.0691 |
| VASP | r2scan+rvv10 | 600 | Si2Po2Zr2 | 23.777 | 45 | −188.05243 | 0.075 | 0.0697 |
| VASP | r2scan+rvv10 (spin) | 500 | Zr8O16 | 11.287 | 8 | −378.10978 |  | 0.0473 |
| VASP | r2scan+rvv10 | 600 | Zr8O16 | 11.224 | 8 | −378.23783 | 0.026 | 0.0039 |
| VASP | r2scan+rvv10 | 600 | Zr8O16 | 11.224 | 24 | −378.24085 | 0.034 | 0.0073 |
| VASP | r2scan+rvv10 (spin) | 500 | Zr2Si2Po8 | 33.567 | 9 | −540.33790 |  | 1.2113 |
| VASP | r2scan+rvv10 | 600 | Zr2Si2Po8 | 31.535 | 9 | −540.79052 | −0.029 | 0.0248 |
| VASP | r2scan+rvv10 | 600 | Zr2Si2Po8 | 31.535 | 26 | −540.81190 | −0.048 | 0.0352 |
| VASP | r2scan+rvv10 | 600 | Zr2Si2Po8 | 31.535 | 20 | −540.81171 | −0.037 | 0.0345 |
